# Local structure and the atoms' vibrations: Ga2Ir3Pb3O12, polymorph S23

The nominal charges in Ga2Ir3Pb3O12 are Ga +3, Ir +4, Pb +2 and O -2.

Local structure and the atoms' vibrations of polymorph S23: near contacts, from the learned potential's harmonic phonons
| Pair | Contacts in the primitive cell | Mean length (Å) | Static variance (Å²) | Thermal σ² at 20 K (Å²) | At 300 K | Range of lengths (Å) | Range of σ² at 300 K |
| --- | --- | --- | --- | --- | --- | --- | --- |
| Ga–O | 24 | 2.000 | 0.0039 | 0.0033 | 0.0052 | 1.905 to 2.131 | 0.0033 to 0.0085 |
| Ir–O | 36 | 2.012 | 0.0014 | 0.0022 | 0.0026 | 1.947 to 2.094 | 0.0024 to 0.0033 |
| Pb–O | 20 | 2.335 | 0.0097 | 0.0030 | 0.0060 | 2.199 to 2.580 | 0.0039 to 0.0084 |

The atoms' vibrations in S23, where β is the reduced partition function ratio for a nominal isotope one unit heavier than the element's mean mass
| Element | Kinetic energy at 300 K (meV) | Mean force constant (N/m) | 1000 ln β per mass unit at 300 K | At 600 K |
| --- | --- | --- | --- | --- |
| O | 54.26 | 217 | 35.22 | 9.46 |
| Ga | 43.30 | 261 | 2.47 | 0.64 |
| Ir | 42.87 | 665 | 0.82 | 0.21 |
| Pb | 39.48 | 118 | 0.13 | 0.03 |

Limits and warnings
The motion is harmonic, so the peaks are symmetric. These values have no error bar of their own.
The potential has no spins, so magnetic order, its heat capacity and its coupling to the lattice are left out.
For Ga in S23 42% of the rms force isn't harmonic at 600 K, so that element's motion is rough from there.
No separate long-range electric term is added to the phonons, so the splitting of longitudinal from transverse optical modes is missing at Γ and rough near it.
Neutrons are strongly absorbed by natural Ir, and that absorption is left out.

Wall time and hardware
The phonons, the pair distributions and the neutron spectra together, in the learned potential, for S23 (40 atoms in the cell): 69 s on one H100 and 20 CPU cores, both shared with up to five other calculations.
